# Thermal expansion and heat capacity: Cs3ReS3F, polymorph S8

The nominal charges in Cs3ReS3F are Cs +1, Re +4, S -2 and F -1.

Thermal expansion and heat capacity of polymorph S8, from harmonic phonons in the learned potential
| At 300 K | Value | Error bar | The bar covers |
| --- | --- | --- | --- |
| Volume expansion, first order (10⁻⁶/K) | 94.0 | ±19.5 | supercell, mesh and strain; the two theories; the potential against DFT |
| Volume expansion, quasi-harmonic over volume (10⁻⁶/K) | 113.3 | ±19.5 | the two theories; the fit's range; the potential against DFT |
| Grüneisen parameter, αBV/Cv | 1.58 | ±0.33 | supercell, mesh and strain; the two theories; the potential against DFT |
| Cp (J/(K mol of atoms)) | 24.42 | ±0.43 | supercell, mesh and strain; the expansion's bar |
| Vibrational entropy (J/(K mol of atoms)) | 41.69 | ±0.25 | supercell, mesh and strain; the potential against DFT |
| Static bulk modulus (GPa) | 22.0 | ±0.5 | supercell, mesh and strain; the potential against DFT |
| Bulk modulus, quasi-harmonic over volume (GPa) | 17.5 | ±0.4 | the fit's range; the potential against DFT |
| Cp (J/(g K)) | 0.279 | ±0.005 | supercell, mesh and strain; the expansion's bar |
| Debye temperature of the hot limit, from the mean square frequency (K) | 360 | not calculated | nothing |

Linear expansion of S8 at 300 K, to first order (10⁻⁶/K)
| Run | Along a | Along b | Along c | Least principal value | Middle | Greatest |
| --- | --- | --- | --- | --- | --- | --- |
| Main | 35.4 | 38.2 | 20.4 | 20.4 | 35.4 | 38.2 |
| Repeated with other settings | 33.4 | 36.1 | 23.3 | 23.3 | 33.4 | 36.1 |

Against temperature
| T (K) | Volume expansion, first order (10⁻⁶/K) | Volume expansion, quasi-harmonic over volume (10⁻⁶/K) | Cp, first order (J/(g K)) | Bulk modulus, quasi-harmonic over volume (GPa) |
| --- | --- | --- | --- | --- |
| 100 | 81.5 | 85.7 | 0.204 | 20.4 |
| 200 | 91.4 | 102.5 | 0.258 | 19.0 |
| 300 | 94.0 | 113.3 | 0.279 | 17.5 |
| 400 | 95.0 | none | 0.291 | none |

Sources of the error bar on the first-order volume expansion of S8, added in quadrature
| Source | Arithmetic | Change (10⁻⁶/K) |
| --- | --- | --- |
| supercell, mesh and strain | 92.91 − 93.97 | −1.06 |
| the two theories | 113.34 − 93.97 | 19.37 |
| the potential against DFT | 93.97 × (0.98²/0.98 − 1) | −1.88 |

Limits and warnings
No bar covers anharmonicity beyond the quasi-harmonic level or the functional's error. The test against DFT enters only as overall ratios of the forces in a fixed cell, and strains nothing, so the potential's error can be far over these bars, most of all in the bulk modulus.
For F in S8 46% of the rms force isn't harmonic at 300 K, so that element's motion is rough from there.
No separate long-range electric term is added to the phonons, so the splitting of longitudinal from transverse optical modes is missing at Γ and rough near it.
Values above room temperature assume that the phase survives.

Wall time and hardware
The relaxation and the phonons at rest, under strain and at each volume, with their tests, in the learned potential, for S8 (32 atoms in the cell): 148 s on one H100 and 20 CPU cores, both shared with up to five other calculations.
